# A search under pressure: Na5Zn3CuSi3Se3Cl18

DFT here is VASP in r²SCAN+rVV10.

S747 at 10 GPa, as DFT relaxed it:
P1; a 3.399, b 13.626, c 14.038, α 107.3, β 96.7, γ 97.1
Na 0.304 0.713 0.410
Na 0.610 0.678 0.054
Na 0.576 0.493 0.174
Na 0.895 0.388 0.899
Na 0.185 0.430 0.482
Zn 0.808 0.857 0.275
Zn 0.918 0.252 0.096
Zn 0.862 0.666 0.588
Si 0.593 0.817 0.885
Si 0.155 0.099 0.737
Si 0.008 0.169 0.370
Cu 0.271 0.439 0.700
Se 0.037 0.707 0.881
Se 0.570 0.025 0.637
Se 0.544 0.266 0.347
Cl 0.439 0.510 0.858
Cl 0.722 0.551 0.428
Cl 0.722 0.687 0.268
Cl 0.050 0.544 0.065
Cl 0.414 0.318 0.008
Cl 0.701 0.365 0.599
Cl 0.246 0.256 0.755
Cl 0.551 0.860 0.760
Cl 0.922 0.810 0.552
Cl 0.055 0.138 0.500
Cl 0.233 0.833 0.145
Cl 0.056 0.389 0.240
Cl 0.717 0.947 0.003
Cl 0.209 0.079 0.873
Cl 0.885 0.037 0.249
Cl 0.394 0.916 0.395
Cl 0.367 0.141 0.107
Cl 0.367 0.606 0.659
Na has 6 to 8 Se/Cl at 2.52–3.08 Å; Zn has 4 to 6 Cl at 2.16–2.57 Å; Cu has 4 Cl at 2.12–2.49 Å; Si has 4 Se/Cl at 1.99–2.24 Å.

VASP's OSZICAR for S747 at 10 GPa, and the stress from its OUTCAR, to which the script adds a correction for the finite basis (the Pulay stress):
       N       E                     dE             d eps       ncg     rms          rms(c)
DAV:   1    -0.266963568390E+03   -0.26696E+03   -0.65459E+00  7752   0.202E+01    0.447E+00
DAV:   2    -0.266923958009E+03    0.39610E-01   -0.14437E+00  8912   0.170E+01    0.343E+00
DAV:   3    -0.266906339446E+03    0.17619E-01   -0.15747E-01  8704   0.284E+00    0.229E+00
DAV:   4    -0.266893857288E+03    0.12482E-01   -0.74227E-02  8976   0.282E+00    0.576E-01
DAV:   5    -0.266895740662E+03   -0.18834E-02   -0.53964E-02  8904   0.114E+00    0.370E-01
DAV:   6    -0.266894741608E+03    0.99905E-03   -0.31468E-03  8696   0.272E-01    0.301E-01
DAV:   7    -0.266893662485E+03    0.10791E-02   -0.12084E-03  9064   0.205E-01    0.144E-01
DAV:   8    -0.266893251345E+03    0.41114E-03   -0.11015E-03  8760   0.182E-01    0.671E-02
DAV:   9    -0.266893191203E+03    0.60142E-04   -0.16436E-04  8552   0.106E-01    0.455E-02
DAV:  10    -0.266893190456E+03    0.74698E-06   -0.16271E-04  8048   0.703E-02    0.229E-02
DAV:  11    -0.266893179371E+03    0.11085E-04   -0.20149E-05  4896   0.367E-02    0.112E-02
DAV:  12    -0.266893184348E+03   -0.49776E-05   -0.14897E-05  4784   0.363E-02
   1 F= -.26689318E+03 E0= -.26689318E+03  d E =-.202786E-18
  in kB      97.00561   100.36327   100.08917     0.00204     0.02981    -0.00092
  external pressure =       99.15 kB  Pullay stress =        0.00 kB

P1 at 10 GPa, as DFT relaxed it:
P1; a 8.187, b 8.599, c 8.928, α 92.1, β 92.3, γ 103.9
Na 0.700 0.267 0.467
Na 0.987 0.658 0.312
Na 0.089 0.410 0.762
Na 0.674 0.020 0.916
Na 0.092 0.931 0.939
Zn 0.682 0.591 0.703
Zn 0.102 0.157 0.383
Zn 0.867 0.390 0.066
Si 0.368 0.804 0.645
Si 0.615 0.831 0.250
Si 0.423 0.290 0.924
Cu 0.377 0.516 0.331
Se 0.395 0.559 0.602
Se 0.350 0.771 0.257
Se 0.672 0.344 0.831
Cl 0.387 0.131 0.085
Cl 0.268 0.174 0.751
Cl 0.367 0.827 0.876
Cl 0.712 0.076 0.235
Cl 0.555 0.996 0.602
Cl 0.700 0.749 0.060
Cl 0.825 0.838 0.764
Cl 0.752 0.783 0.428
Cl 0.684 0.439 0.231
Cl 0.151 0.852 0.570
Cl 0.052 0.949 0.224
Cl 0.078 0.390 0.280
Cl 0.383 0.241 0.417
Cl 0.026 0.618 0.985
Cl 0.345 0.481 0.997
Cl 0.942 0.149 0.575
Cl 0.899 0.522 0.577
Cl 0.976 0.193 0.964
Na has 6 to 8 Se/Cl at 2.53–2.97 Å; Zn has 4 or 5 Se/Cl at 2.18–2.54 Å; Cu has 4 Se/Cl at 2.37–2.52 Å; Si has 4 Se/Cl at 2.00–2.19 Å.

VASP's OSZICAR for P1 at 10 GPa, and the stress from its OUTCAR, to which the script adds a correction for the finite basis (the Pulay stress):
       N       E                     dE             d eps       ncg     rms          rms(c)
DAV:   1    -0.266519262805E+03   -0.26652E+03   -0.69334E+00  6696   0.185E+01    0.491E+00
DAV:   2    -0.266422360948E+03    0.96902E-01   -0.12242E+00  7304   0.184E+01    0.345E+00
DAV:   3    -0.266418361371E+03    0.39996E-02   -0.21555E-01  7408   0.355E+00    0.216E+00
DAV:   4    -0.266418995373E+03   -0.63400E-03   -0.54030E-02  7872   0.251E+00    0.251E-01
DAV:   5    -0.266418387808E+03    0.60757E-03   -0.12907E-02  7832   0.124E+00    0.163E-01
DAV:   6    -0.266418138566E+03    0.24924E-03   -0.12720E-03  8232   0.214E-01    0.127E-01
DAV:   7    -0.266417971134E+03    0.16743E-03   -0.39825E-04  8032   0.121E-01    0.441E-02
DAV:   8    -0.266417875571E+03    0.95564E-04   -0.43505E-05  5008   0.778E-02    0.128E-02
DAV:   9    -0.266417845455E+03    0.30115E-04   -0.10733E-05  3272   0.492E-02    0.717E-03
DAV:  10    -0.266417833025E+03    0.12431E-04   -0.80575E-06  3248   0.399E-02    0.252E-03
DAV:  11    -0.266417832886E+03    0.13867E-06   -0.52712E-06  3248   0.349E-02
   1 F= -.26641783E+03 E0= -.26641783E+03  d E =-.583053E-20
  in kB      99.32969    99.57001    99.55110    -0.01499    -0.13089     0.03041
  external pressure =       99.48 kB  Pullay stress =        0.00 kB

P3 at 10 GPa, as DFT relaxed it:
P1; a 8.158, b 8.605, c 8.862, α 93.6, β 91.4, γ 103.4
Na 0.696 0.289 0.498
Na 0.997 0.677 0.326
Na 0.102 0.436 0.780
Na 0.664 0.031 0.931
Na 0.110 0.944 0.935
Zn 0.687 0.607 0.718
Zn 0.101 0.167 0.390
Zn 0.879 0.404 0.088
Si 0.377 0.813 0.610
Si 0.631 0.856 0.276
Si 0.432 0.305 0.936
Cu 0.416 0.517 0.335
Se 0.408 0.560 0.604
Se 0.365 0.788 0.313
Se 0.684 0.367 0.851
Cl 0.400 0.135 0.086
Cl 0.278 0.198 0.760
Cl 0.366 0.820 0.860
Cl 0.718 0.097 0.258
Cl 0.567 0.017 0.625
Cl 0.686 0.761 0.077
Cl 0.828 0.852 0.787
Cl 0.771 0.807 0.448
Cl 0.685 0.456 0.256
Cl 0.149 0.874 0.585
Cl 0.054 0.961 0.223
Cl 0.976 0.203 0.975
Cl 0.381 0.222 0.421
Cl 0.031 0.636 0.013
Cl 0.345 0.490 0.024
Cl 0.949 0.169 0.591
Cl 0.911 0.541 0.592
Cl 0.090 0.407 0.297
Na has 7 or 8 Se/Cl at 2.53–3.17 Å; Zn has 4 or 5 Se/Cl at 2.19–2.56 Å; Cu has 5 Se/Cl at 2.40–2.65 Å; Si has 4 or 5 Se/Cl at 2.00–2.62 Å.

VASP's OSZICAR for P3 at 10 GPa, and the stress from its OUTCAR, to which the script adds a correction for the finite basis (the Pulay stress):
       N       E                     dE             d eps       ncg     rms          rms(c)
DAV:   1    -0.266181350802E+03   -0.26618E+03   -0.68691E+00  6712   0.184E+01    0.483E+00
DAV:   2    -0.266087050177E+03    0.94301E-01   -0.12280E+00  7200   0.185E+01    0.340E+00
DAV:   3    -0.266083838335E+03    0.32118E-02   -0.22228E-01  7272   0.346E+00    0.213E+00
DAV:   4    -0.266084869628E+03   -0.10313E-02   -0.52352E-02  7984   0.259E+00    0.251E-01
DAV:   5    -0.266084065551E+03    0.80408E-03   -0.10640E-02  7832   0.134E+00    0.135E-01
DAV:   6    -0.266083849848E+03    0.21570E-03   -0.11959E-03  8360   0.205E-01    0.982E-02
DAV:   7    -0.266083715728E+03    0.13412E-03   -0.29777E-04  7776   0.150E-01    0.363E-02
DAV:   8    -0.266083637921E+03    0.77807E-04   -0.43835E-05  4952   0.789E-02    0.134E-02
DAV:   9    -0.266083603964E+03    0.33957E-04   -0.68769E-06  3248   0.466E-02    0.462E-03
DAV:  10    -0.266083594836E+03    0.91276E-05   -0.46369E-06  3248   0.356E-02
   1 F= -.26608359E+03 E0= -.26608359E+03  d E =-.216150E-14
  in kB      99.13335    99.14827    99.15561    -0.00977    -0.00717     0.01051
  external pressure =       99.15 kB  Pullay stress =        0.00 kB

ZnSe at 10 GPa, as DFT relaxed it:
F-43m; a 5.436, b 5.436, c 5.436, α 90.0, β 90.0, γ 90.0
Zn 4a 0.000 0.000 0.000
Se 4c 0.250 0.250 0.250
Zn has 4 Se at 2.35 Å.

VASP's OSZICAR for ZnSe at 10 GPa, and the stress from its OUTCAR, to which the script adds a correction for the finite basis (the Pulay stress):
       N       E                     dE             d eps       ncg     rms          rms(c)
DAV:   1    -0.242301032192E+02   -0.24230E+02   -0.70874E-01  1552   0.228E+01    0.127E+00
DAV:   2    -0.241781524339E+02    0.51951E-01   -0.38639E-01  1744   0.188E+01    0.183E-01
DAV:   3    -0.241778932488E+02    0.25919E-03   -0.13442E-02  1776   0.341E+00    0.123E-01
DAV:   4    -0.241778860781E+02    0.71707E-05   -0.19929E-03  1728   0.672E-01    0.551E-02
DAV:   5    -0.241778832437E+02    0.28345E-05   -0.15821E-04  1664   0.254E-01    0.155E-02
DAV:   6    -0.241778821633E+02    0.10804E-05   -0.23628E-05  1664   0.501E-02    0.601E-03
DAV:   7    -0.241778934044E+02   -0.11241E-04   -0.17803E-06  1600   0.169E-02    0.788E-04
DAV:   8    -0.241778947474E+02   -0.13430E-05   -0.48331E-08  1184   0.133E-03    0.346E-04
DAV:   9    -0.241778949518E+02   -0.20441E-06   -0.22711E-08   800   0.707E-04
   1 F= -.24177895E+02 E0= -.24177895E+02  d E =-.376889E-35
  in kB      98.26038    98.26038    98.26038     0.00000     0.00000     0.00000
  external pressure =       98.26 kB  Pullay stress =        0.00 kB

Cu8SiSe6 at 10 GPa, as DFT relaxed it:
Pmn21; a 7.045, b 6.899, c 9.650, α 90.0, β 90.0, γ 90.0
Si 2a 0.000 0.247 0.989
Cu 4b 0.310 0.653 0.853
Cu 2a 0.500 0.223 0.540
Cu 2a 0.500 0.112 0.963
Cu 4b 0.686 0.036 0.744
Cu 4b 0.215 0.392 0.651
Se 4b 0.761 0.748 0.614
Se 2a 0.500 0.787 0.021
Se 2a 0.500 0.328 0.777
Se 2a 0.500 0.004 0.352
Se 2a 0.500 0.490 0.359
Si has 4 Se at 2.18–2.21 Å; Cu has 3 or 4 Se at 2.30–2.71 Å.

VASP's OSZICAR for Cu8SiSe6 at 10 GPa, and the stress from its OUTCAR, to which the script adds a correction for the finite basis (the Pulay stress):
       N       E                     dE             d eps       ncg     rms          rms(c)
DAV:   1    -0.360502603943E+03   -0.36050E+03   -0.76637E+00  7104   0.138E+01    0.102E+01
DAV:   2    -0.360133746884E+03    0.36886E+00   -0.78884E+00  6208   0.271E+01    0.624E+00
DAV:   3    -0.359940541903E+03    0.19320E+00   -0.10148E+00  6472   0.106E+01    0.171E+00
DAV:   4    -0.359945695426E+03   -0.51535E-02   -0.85980E-02  8696   0.318E+00    0.118E+00
DAV:   5    -0.359945892932E+03   -0.19751E-03   -0.28460E-02  8128   0.211E+00    0.195E-01
DAV:   6    -0.359946389635E+03   -0.49670E-03   -0.12383E-02  9664   0.626E-01    0.167E-01
DAV:   7    -0.359946265403E+03    0.12423E-03   -0.10914E-03  9896   0.272E-01    0.122E-01
DAV:   8    -0.359946250521E+03    0.14882E-04   -0.28293E-04  7400   0.227E-01    0.656E-02
DAV:   9    -0.359946252278E+03   -0.17565E-05   -0.11125E-04  6736   0.132E-01    0.324E-02
DAV:  10    -0.359946251721E+03    0.55672E-06   -0.48930E-05  5584   0.432E-02
   1 F= -.35994625E+03 E0= -.35994625E+03  d E =-.853562E-13
  in kB      91.11670    91.44671    94.86936     0.00000     0.00000     0.00000
  external pressure =       92.48 kB  Pullay stress =        0.00 kB

Na2ZnCl4 at 10 GPa, as DFT relaxed it:
P-62m; a 10.816, b 10.816, c 3.576, α 90.0, β 90.0, γ 120.0
Na 1b 0.000 0.000 0.500
Na 2c 0.667 0.333 0.000
Na 3f 0.286 0.286 0.000
Zn 3g 0.657 0.657 0.500
Cl 3f 0.825 0.825 0.000
Cl 3f 0.523 0.523 0.000
Cl 6k 0.554 0.800 0.500
Na has 6 to 9 Cl at 2.56–3.13 Å; Zn has 6 Cl at 2.30–2.55 Å.

VASP's OSZICAR for Na2ZnCl4 at 10 GPa, and the stress from its OUTCAR, to which the script adds a correction for the finite basis (the Pulay stress):
       N       E                     dE             d eps       ncg     rms          rms(c)
DAV:   1    -0.150057909035E+03   -0.15006E+03   -0.55370E+00  3920   0.405E+01    0.310E+00
DAV:   2    -0.149962566305E+03    0.95343E-01   -0.12492E+00  3912   0.274E+01    0.191E+00
DAV:   3    -0.149968569090E+03   -0.60028E-02   -0.82330E-02  4456   0.174E+00    0.109E+00
DAV:   4    -0.149966812170E+03    0.17569E-02   -0.83747E-03  4720   0.820E-01    0.183E-01
DAV:   5    -0.149966460693E+03    0.35148E-03   -0.30751E-03  4424   0.503E-01    0.126E-01
DAV:   6    -0.149966304555E+03    0.15614E-03   -0.25293E-04  4872   0.139E-01    0.915E-02
DAV:   7    -0.149966199413E+03    0.10514E-03   -0.17694E-05  2744   0.310E-02    0.569E-02
DAV:   8    -0.149966014608E+03    0.18480E-03   -0.63399E-05  3200   0.556E-02    0.225E-02
DAV:   9    -0.149966016117E+03   -0.15092E-05   -0.16431E-05  2560   0.262E-02
   1 F= -.14996602E+03 E0= -.14996602E+03  d E =-.382283E-22
  in kB     100.41673   100.41673    99.55660     0.00000    -0.00000     0.00000
  external pressure =      100.13 kB  Pullay stress =        0.00 kB

SiCl4 at 10 GPa, as DFT relaxed it:
C2/c; a 10.245, b 4.602, c 9.158, α 90.0, β 116.6, γ 90.0
Si 4e 0.000 0.744 0.250
Cl 8f 0.873 0.992 0.312
Cl 8f 0.873 0.504 0.560
Si has 4 Cl at 2.00 Å.

VASP's OSZICAR for SiCl4 at 10 GPa, and the stress from its OUTCAR, to which the script adds a correction for the finite basis (the Pulay stress):
       N       E                     dE             d eps       ncg     rms          rms(c)
DAV:   1    -0.765753558985E+02   -0.76575E+02   -0.19341E+00  4704   0.821E+00    0.356E+00
DAV:   2    -0.765664101375E+02    0.89458E-02   -0.43934E-02  5152   0.998E-01    0.238E+00
DAV:   3    -0.765665768988E+02   -0.16676E-03   -0.17972E-02  5304   0.568E-01    0.132E-01
DAV:   4    -0.765662686033E+02    0.30830E-03   -0.14136E-03  5256   0.189E-01    0.988E-02
DAV:   5    -0.765662666828E+02    0.19205E-05   -0.22546E-04  5480   0.592E-02    0.514E-02
DAV:   6    -0.765662748211E+02   -0.81382E-05   -0.23352E-05  5448   0.225E-02    0.181E-02
DAV:   7    -0.765662746722E+02    0.14888E-06   -0.31323E-06  3976   0.112E-02
   1 F= -.76566275E+02 E0= -.76566275E+02  d E =-.168850E-19
  in kB      99.64176    99.56495    99.49016    -0.00000     0.00000     0.01056
  external pressure =       99.57 kB  Pullay stress =        0.00 kB

NaCl at 10 GPa, as DFT relaxed it:
Fm-3m; a 5.184, b 5.184, c 5.184, α 90.0, β 90.0, γ 90.0
Na 4b 0.500 0.000 0.000
Cl 4a 0.000 0.000 0.000
Na has 6 Cl at 2.59 Å.

VASP's OSZICAR for NaCl at 10 GPa, and the stress from its OUTCAR, to which the script adds a correction for the finite basis (the Pulay stress):
       N       E                     dE             d eps       ncg     rms          rms(c)
DAV:   1    -0.131124128500E+02   -0.13112E+02   -0.30891E-01  2272   0.265E+00    0.797E-01
DAV:   2    -0.131112718829E+02    0.11410E-02   -0.74562E-03  2288   0.606E-01    0.510E-01
DAV:   3    -0.131108427690E+02    0.42911E-03   -0.18461E-03  2448   0.383E-01    0.481E-02
DAV:   4    -0.131107220226E+02    0.12075E-03   -0.17888E-04  2384   0.114E-01    0.261E-02
DAV:   5    -0.131106710367E+02    0.50986E-04   -0.57004E-06  2320   0.136E-02    0.454E-03
DAV:   6    -0.131106606162E+02    0.10420E-04   -0.42230E-07  2272   0.303E-03    0.150E-03
DAV:   7    -0.131106573009E+02    0.33153E-05   -0.23076E-08  1712   0.877E-04    0.140E-03
DAV:   8    -0.131106591560E+02   -0.18551E-05   -0.59081E-09  1104   0.260E-04    0.130E-04
DAV:   9    -0.131106591941E+02   -0.38124E-07   -0.31003E-10  1056   0.857E-05
   1 F= -.13110659E+02 E0= -.13110659E+02  d E =-.114354E-26
  in kB     100.48854   100.48854   100.48854     0.00000    -0.00000    -0.00000
  external pressure =      100.49 kB  Pullay stress =        0.00 kB
